# Thermal conductivity of the lattice: Na5SbO, polymorph S4

The DFT runs are in VASP (r²SCAN+rVV10).

The nominal charges in Na5SbO are Na +1, Sb -3 and O -2.

Thermal conductivity of the lattice of polymorph S4, from three-phonon and isotope scattering in the learned potential (phono3py, relaxation times, with the terms between branches)
| T (K) | Mean over directions (W/(m K)) | Share from coherence between branches |
| --- | --- | --- |
| 100 | 2.01 | 9% |
| 200 | 1.14 | 27% |
| 300 | 0.894 | 38% |
| 600 | 0.642 | 57% |
| 900 | 0.548 | 67% |

At 300 K, in W/(m K)
| Mean | Error bar | Along a | Along b | Along c | Mean with 30 nm grains |
| --- | --- | --- | --- | --- | --- |
| 0.9 | ±0.3 | 0.761 | 1.23 | 0.697 | 0.747 |

Sources of the error bar of S4, added in quadrature
| Source | Arithmetic | Change (W/(m K)) |
| --- | --- | --- |
| Mesh, carried on to an endless one | (0.894 − 0.800)/(∛(192/84) − 1) | 0.296 |
| Range of the constants | 0.810 − 0.800 | 0.010 |
| The potential against DFT, in the particle part | 0.552 × (0.93²/0.96^3.5 − 1) | −0.001 |
| The potential against DFT, in the coherence | 0.342 × (1/√0.96 − 1) | 0.007 |

Diffusivity κ/C and effusivity √(κC) of S4, from the mean conductivity and the harmonic heat capacity
| T (K) | κ (W/(m K)) | C (MJ/(m³ K)) | Diffusivity (mm²/s) | Effusivity (W √s/(m² K)) |
| --- | --- | --- | --- | --- |
| 100 | 2.01 | 1.19 | 1.68 | 1550 |
| 300 | 0.894 | 1.80 | 0.497 | 1270 |
| 600 | 0.642 | 1.90 | 0.339 | 1100 |

The modes of S4 at 300 K, with medians weighted by the heat carried as particles
| Median frequency (THz) | Speed (km/s) | Lifetime (ps) | Mean free path (nm) |
| --- | --- | --- | --- |
| 1.2 | 1.95 | 3.9 | 7.8 |

Anharmonicity of S4
| T (K) | Width ÷ frequency, capped at 100%, mean by heat capacity | Heat capacity in overdamped modes | Anharmonic share of the rms force |
| --- | --- | --- | --- |
| 100 | 1.5% | 0.0% | 22% |
| 300 | 5.3% | 0.0% | 35% |
| 600 | 10.7% | 0.0% | 45% |

The potential's forces over r²SCAN+rVV10's, in a shaken cell of S4
| Part | Ratio | Rms miss |
| --- | --- | --- |
| Harmonic | 0.96 | 5% |
| Anharmonic | 0.93 | 12% |

Limits and warnings
The bar is the mean's alone, and covers the mesh and the range of the third-order constants, and the potential's difference from DFT. It doesn't cover the harmonic supercell's size, four-phonon scattering, the shift of frequencies with temperature or defects, which may matter more.
In S4 a coarser mesh changes the value at 300 K by −11%, so it isn't converged to better than that.
In S4 45% of the rms force at 600 K isn't harmonic, so its values at that temperature and above are rough.
No separate long-range electric term is added to the phonons, so the splitting of longitudinal from transverse optical modes is missing at Γ and rough near it.
The values are for a perfect crystal, and assume that the phase survives at each temperature.

Wall time and hardware
The test of anharmonicity, the third-order constants and phono3py's three runs, in the learned potential, for S4 (28 atoms in the cell): 453 s on one H100 and 20 CPU cores, both shared with up to five other calculations.
Three self-consistent points with forces in r²SCAN+rVV10 (VASP, without symmetry), for S4 (28 atoms in the cell): 7 min on 60 CPU cores.


